# HSE06 under pressure for S3065: SiMo3H22

Its self-consistent runs, the preliminary ones and those for corrections included. Energies and band edges depend on the cutoff and k-points, and different programs and functionals share no zero. A gap that is reported also takes in k-points off these meshes
| Program | Functional | Cutoff (eV) | Cell | Å³/atom | k-points | Energy (eV) | Band edges on its mesh (eV) | Pressure (GPa) | Largest force (eV/Å) |
| --- | --- | --- | --- | --- | --- | --- | --- | --- | --- |
| Our DFT code | r2scan+rvv10 | 500 | Mo3Si1H22 | 7.523 | 100 | −15883.90228 | 5.3547 5.5974 | −0.063 | 0.0010 |
| Our DFT code | r2scan+rvv10 | 500 | Mo3Si1H22 | 7.598 | 100 | −15883.89190 | 5.1977 5.4570 | −0.634 | 0.0009 |
| Our DFT code | r2scan+rvv10 | 500 | Mo3Si1H22 | 7.598 | 100 | −15883.89524 | 5.2555 5.4857 | −0.512 | 0.0012 |
| Our DFT code | r2scan+rvv10 | 500 | Mo3Si1H22 | 7.598 | 100 | −15883.90178 | 5.2653 5.5040 | −0.132 | 0.0017 |
| Our DFT code | r2scan+rvv10 | 500 | Mo3Si1H22 | 7.523 | 100 | −15883.90202 | 5.3568 5.5936 | −0.081 | 0.0006 |
| Our DFT code | r2scan+rvv10 | 500 | Mo3Si1H22 | 7.523 | 100 | −15883.90126 | 5.3525 5.5985 | −0.051 | 0.0020 |
| Our DFT code | r2scan+rvv10 | 500 | Mo3Si1H22 | 7.523 | 100 | −15883.89922 | 5.3573 5.6044 | −0.077 | 0.0017 |
| Our DFT code | r2scan+rvv10 | 500 | Mo3Si1H22 | 7.448 | 100 | −15883.90167 | 5.4465 5.6922 | 0.035 | 0.0012 |
| Our DFT code | r2scan+rvv10 | 500 | Mo3Si1H22 | 7.598 | 100 | −15883.90170 | 5.2640 5.5032 | −0.155 | 0.0017 |
| Our DFT code | hse06 | 500 | Mo3Si1H22 | 7.523 | 55 | −15857.07303 | 5.1715 5.7524 |  |  |
| Our DFT code | hse06 (U for its start only) | 500 | Mo3Si1H22 | 7.523 | 55 | −15857.07293 | 5.1715 5.7525 |  |  |
| Our DFT code | r2scan+rvv10 | 500 | Mo3Si1H22 | 7.448 | 62 | −15883.90090 | 5.4467 5.6927 |  |  |
| Our DFT code | r2scan+rvv10 | 500 | Mo3Si1H22 | 7.523 | 62 | −15883.90151 | 5.3549 5.5979 |  |  |
| Our DFT code | r2scan+rvv10 | 500 | Mo3Si1H22 | 7.598 | 62 | −15883.90092 | 5.2642 5.5036 |  |  |
| Our DFT code | hse06 | 500 | Mo3Si1H22 | 7.448 | 55 | −15857.05756 | 5.2666 5.8420 |  |  |
| Our DFT code | hse06 | 500 | Mo3Si1H22 | 7.523 | 55 | −15857.07015 | 5.1767 5.7462 |  |  |
| Our DFT code | hse06 | 500 | Mo3Si1H22 | 7.598 | 55 | −15857.08108 | 5.0878 5.6510 |  |  |
